# Inelastic neutron scattering: Nb2V6SnO21, polymorph S2585

The nominal charges in Nb2V6SnO21 are Nb +5, V +5, Sn +2 and O -2.

Inelastic neutron scattering of polymorph S2585: peaks of a powder's coherent one-phonon spectrum at 20 K, from the learned potential's phonons, averaged over Q from 2 to 10 1/Å
A peak is a bin, 1.31 meV wide, that stands over three combined standard errors above the dip between it and any higher one. The search starts after the first bin that lies wholly above 0.1 THz, and at most the ten highest are listed.
| Energy (meV) | THz | S (fm² per meV and atom) | Standard error of S over ten batches of directions |
| --- | --- | --- | --- |
| 12.4 | 3.01 | 0.0887 | ±0.0015 |
| 26.8 | 6.49 | 0.0597 | ±0.0013 |
| 32.1 | 7.75 | 0.0421 | ±0.0009 |
| 36.0 | 8.70 | 0.0550 | ±0.0008 |
| 38.6 | 9.34 | 0.0489 | ±0.0008 |
| 49.1 | 11.87 | 0.0337 | ±0.0005 |
| 51.7 | 12.50 | 0.0413 | ±0.0005 |
| 63.5 | 15.35 | 0.0094 | ±0.0003 |
| 97.5 | 23.58 | 0.0092 | ±0.0002 |
| 118.5 | 28.64 | 0.0121 | ±0.0002 |

Limits and warnings
The bars cover the sampling alone. Incoherent scattering, absorption, scattering by several phonons and the modes' widths are left out, as is which Q and E an instrument can reach.
No separate long-range electric term is added to the phonons, so the splitting of longitudinal from transverse optical modes is missing at Γ and rough near it.
The potential has no spins, and magnetic scattering is left out.

Wall time and hardware
The phonons, the pair distributions and the neutron spectra together, in the learned potential, for S2585 (60 atoms in the cell): 146 s on one H100 and 20 CPU cores, both shared with up to five other calculations.
